# Powder patterns and thermal motion: Ge2Bi3Sb3F32, polymorph S5

DFT here is VASP in r²SCAN+rVV10.

The nominal charges in Ge2Bi3Sb3F32 are Ge +4, Bi +3, Sb +5 and F -1.

Conventional cell of polymorph S5 at 300 K, from DFT's static cell and the learned potential's expansion by zero-point and thermal motion together
| Space group | a (Å) | b | c | α (°) | β | γ |
| --- | --- | --- | --- | --- | --- | --- |
| P1 | 8.174 | 9.034 | 9.603 | 86.4 | 66.1 | 73.5 |

Its highest X-ray peaks from 2θ = 3.1° to 70°, simulated for a wavelength of 1.5406 Å and lines 0.12° wide, each given by the reflection that adds the most at its top, and how far the learned potential's own cell would shift that
| h k l | d (Å) | 2θ (°) | Peak's height (highest = 100) | Shift in 2θ (°) |
| --- | --- | --- | --- | --- |
| 0 1 0 | 8.646 | 10.22 | 76 | −0.04 |
| 1 0 0 | 7.168 | 12.34 | 68 | 0.03 |
| 2 1 1 | 4.023 | 22.08 | 100 | −0.01 |
| 0 2 −1 | 3.972 | 22.36 | 93 | −0.05 |
| 0 1 2 | 3.818 | 23.28 | 80 | −0.06 |
| 2 0 −1 | 2.928 | 30.50 | 41 | 0.02 |

Mean square displacements in S5 at 300 K, in the learned potential (Å²)
| F | Ge | Sb | Bi |
| --- | --- | --- | --- |
| 0.0326 | 0.0136 | 0.0163 | 0.0118 |

Limits and warnings
Texture, absorption, anomalous scattering and diffuse scattering are left out.
With the force constants interpolated between the supercell's own wave vectors, S5 has imaginary modes down to 0.46i THz, which are left out of any sum that meets them. At q = (0, 1/4, 0) in the conventional cell's reciprocal axes, interpolation gives 0.46i THz, and a supercell that holds that wave vector gives 0.21 THz. So that mode is an artefact of the interpolation. False softness tends to overstate the atoms' thermal motion, and makes other values that hang on the lowest modes less sure.
In S5 43% of the rms force at 300 K isn't harmonic, so its values at that temperature and above are rough.
No separate long-range electric term is added to the phonons, so the splitting of longitudinal from transverse optical modes is missing at Γ and rough near it.
